# Thermal conductivity of the lattice: Ga2Sb5F21, polymorph S10

The nominal charges in Ga2Sb5F21 are Ga +3, Sb +3 and F -1.

Thermal conductivity of the lattice of polymorph S10, from three-phonon and isotope scattering in the learned potential (phono3py, relaxation times, with the terms between branches)
| T (K) | Mean over directions (W/(m K)) | Share from coherence between branches |
| --- | --- | --- |
| 100 | 1.18 | 17% |
| 200 | 0.923 | 44% |
| 300 | 0.879 | 59% |
| 600 | 0.840 | 77% |
| 900 | 0.826 | 84% |

At 300 K, in W/(m K)
| Mean | Error bar | Along a | Along b | Along c | Mean with 30 nm grains |
| --- | --- | --- | --- | --- | --- |
| 0.88 | ±0.04 | 0.789 | 0.842 | 1.03 | 0.822 |

Sources of the error bar of S10, added in quadrature
| Source | Arithmetic | Change (W/(m K)) |
| --- | --- | --- |
| Mesh | 0.914 − 0.879 | 0.035 |
| Range of the constants | 0.921 − 0.914 | 0.007 |

Diffusivity κ/C and effusivity √(κC) of S10, from the mean conductivity and the harmonic heat capacity
| T (K) | κ (W/(m K)) | C (MJ/(m³ K)) | Diffusivity (mm²/s) | Effusivity (W √s/(m² K)) |
| --- | --- | --- | --- | --- |
| 100 | 1.18 | 1.22 | 0.968 | 1200 |
| 300 | 0.879 | 2.24 | 0.392 | 1400 |
| 600 | 0.840 | 2.54 | 0.331 | 1460 |

The modes of S10 at 300 K, with medians weighted by the heat carried as particles
| Median frequency (THz) | Speed (km/s) | Lifetime (ps) | Mean free path (nm) |
| --- | --- | --- | --- |
| 1.2 | 1.50 | 1.8 | 2.3 |

Anharmonicity of S10
| T (K) | Width ÷ frequency, capped at 100%, mean by heat capacity | Heat capacity in overdamped modes | Anharmonic share of the rms force |
| --- | --- | --- | --- |
| 100 | 2.0% | 0.0% | 23% |
| 300 | 5.5% | 0.0% | 34% |
| 600 | 10.6% | 0.0% | 46% |

Limits and warnings
The bar is the mean's alone, and covers the mesh and the range of the third-order constants, but those constants weren't tested against DFT for S10. It doesn't cover the harmonic supercell's size, four-phonon scattering, the shift of frequencies with temperature or defects, which may matter more. The values along a, b and c understate the anisotropy: on the same mesh the principal values of S10 at 300 K are 0.623, 0.790 and 1.22 W/(m K).
With the force constants interpolated between the supercell's own wave vectors, S10 has imaginary modes down to 0.62i THz, which are left out of any sum that meets them. At q = (0, −2/11, 1/11) in the conventional cell's reciprocal axes, interpolation gives 0.62i THz, and a supercell that holds that wave vector gives 0.22 THz. So that mode is an artefact of the interpolation. False softness tends to overstate the atoms' thermal motion, and makes other values that hang on the lowest modes less sure.
In S10 46% of the rms force at 600 K isn't harmonic, so its values at that temperature and above are rough.
No separate long-range electric term is added to the phonons, so the splitting of longitudinal from transverse optical modes is missing at Γ and rough near it.
The values are for a perfect crystal, and assume that the phase survives at each temperature.

Wall time and hardware
The test of anharmonicity, the third-order constants and phono3py's three runs, in the learned potential, for S10 (28 atoms in the cell): 671 s on one H100 and 20 CPU cores, both shared with up to five other calculations.






Further known sources of error: the Lorentzian lines, which overstate the terms between branches; the mesh of k-points or wave vectors.